# Phonons of NbTlO3 in DFT: KRbNb3TlO9

Calculated with VASP (r²SCAN+rVV10) and phonopy.

## The displacements

| Run | Atom | Displacement (Å) | Energy above the undisplaced cell (meV) | Restoring force over displacement (eV/Å²) | Electronic steps |
| --- | --- | --- | --- | --- | --- |
| 1 | O 1 | −0.0051 −0.0147 0.0125 | 5.12 | 12.874 | 11 |
| 2 | O 1 | −0.0102 0.0118 0.0125 | 6.60 | 19.822 | 11 |
| 3 | O 1 | −0.0153 −0.0029 −0.0125 | 4.01 | 4.254 | 11 |
| 4 | Nb 43 | −0.0051 −0.0147 0.0125 | 8.55 | 29.835 | 11 |
| 5 | Tl 57 | −0.0051 −0.0147 0.0125 | 3.18 | 3.006 | 11 |
| 6 | O 1 | 0.0051 0.0147 −0.0125 | 6.07 | 13.816 | 11 |
| 7 | O 1 | 0.0102 −0.0118 −0.0125 | 7.47 | 21.351 | 11 |
| 8 | O 1 | 0.0153 0.0029 0.0125 | 3.57 | 4.437 | 11 |
| 9 | Nb 43 | 0.0051 0.0147 −0.0125 | 9.01 | 28.746 | 11 |
| 10 | Tl 57 | 0.0051 0.0147 −0.0125 | 3.85 | 2.881 | 11 |

## The run that the report quotes

```
DAV:   5    -0.150669651536E+04    0.19030E-01   -0.14148E-01  1352   0.132E+00    0.853E-01
DAV:   6    -0.150669598124E+04    0.53412E-03   -0.74407E-03  1216   0.407E-01    0.537E-01
DAV:   7    -0.150669642058E+04   -0.43934E-03   -0.41005E-03  1416   0.186E-01    0.662E-01
DAV:   8    -0.150669616016E+04    0.26042E-03   -0.44620E-04  1312   0.107E-01    0.540E-01
DAV:   9    -0.150669608023E+04    0.79935E-04   -0.20817E-04  1336   0.479E-02    0.225E-01
DAV:  10    -0.150669605488E+04    0.25345E-04   -0.79451E-05  1304   0.343E-02    0.124E-01
DAV:  11    -0.150669605402E+04    0.86494E-06   -0.68776E-06   728   0.118E-02
   1 F= -.15066961E+04 E0= -.15066961E+04  d E =-.206514E-81
```

```
  FREE ENERGIE OF THE ION-ELECTRON SYSTEM (eV)
  ---------------------------------------------------
  free  energy   TOTEN  =     -1506.69605402 eV

  energy  without entropy=    -1506.69605402  energy(sigma->0) =    -1506.69605402
 POSITION                                       TOTAL-FORCE (eV/Angst)
 -----------------------------------------------------------------------------------
     -8.63164     -3.08725     -2.18272        -0.009352     -0.110507      0.028218
     -5.94014     -1.53331      4.42207        -0.006105     -0.013390      0.027048
    -11.32313     -1.53331      4.42207        -0.011646     -0.001031      0.033028
     -3.24864     -6.19512      4.42207         0.004669      0.006979      0.028715
     -8.63164     -6.19512      4.42207        -0.001829      0.004683      0.025322
    -11.32313      1.57456     -2.18272        -0.006423      0.006406      0.024303
     -8.63164      3.12850      4.42207        -0.005536     -0.005074      0.026154
     -6.98945      2.82372      8.78750        -0.023649     -0.051917      0.022853
     -6.98945     -3.39203      2.18272        -0.001792      0.003033     -0.024558
    -12.37245     -3.39203      2.18272        -0.006398      0.004465     -0.025869
     -9.68095     -1.83809      8.78750        -0.000123      0.008700     -0.028168
     -9.68095     -8.05384      2.18272         0.009573      0.031377     -0.034219
     -4.29796      1.26978      2.18272        -0.012825      0.001725     -0.027773
     -9.68095      1.26978      2.18272        -0.012679     -0.004714     -0.023208
    -12.90035      3.08725      2.18272        -0.018817      0.011750      0.051455
     -4.82585     -1.57456      2.18272         0.003674     -0.000768     -0.025834
    -10.20885     -1.57456      2.18272         0.003262      0.011909     -0.022536
     -7.51735     -0.02063      8.78750         0.008370      0.021273     -0.017217
     -7.51735     -6.23637      2.18272         0.008757      0.011677     -0.032434
     -4.82585     -4.68244      8.78750         0.009436      0.012837     -0.031582
     -7.51735      3.08725      2.18272         0.006283      0.004814     -0.025676
     -1.64218      0.30478      2.18272        -0.030919      0.009080     -0.033117
     -7.02518      0.30478      2.18272         0.000912     -0.008222     -0.025645
    -12.40817      0.30478      2.18272        -0.028655     -0.013440      0.019735
     -4.33368     -4.35703      2.18272         0.025843     -0.019710     -0.018579
     -9.71668     -4.35703      2.18272         0.001179     -0.007305     -0.027615
     -7.02518     -2.80309      8.78750        -0.001399     -0.001745     -0.024899
    -12.40817     -2.80309      8.78750         0.009269     -0.004490     -0.028463
     -6.46804     -1.26978     -2.18272         0.028545      0.011480      0.036809
     -3.77654      0.28416      4.42207         0.001123     -0.006446      0.029227
     -9.15953      0.28416      4.42207         0.003084     -0.005145      0.028525
     -9.15953     -5.93159     -2.18272        -0.105034     -0.172895      0.189252
     -6.46804     -4.37765      4.42207         0.011779      0.001624      0.025562
    -11.85103     -4.37765      4.42207         0.008064      0.002381      0.021869
     -6.46804      4.94597      4.42207         0.013842      0.005499      0.022934
    -11.81531      1.24916      4.42207         0.035956     -0.032938      0.079362
     -3.74081     -3.41266      4.42207         0.020718     -0.003802      0.025479
     -9.12381     -3.41266      4.42207        -0.002461      0.010703      0.026110
    -14.50681     -3.41266      4.42207        -0.002479      0.017241      0.028533
     -3.74081     -0.30478     -2.18272         0.007507      0.006092      0.028550
     -9.12381     -0.30478     -2.18272        -0.020137      0.020442      0.038832
     -6.43231      1.24916      4.42207        -0.007049      0.004429      0.024463
    -13.46259      1.53920      3.50156         0.182695      0.505297     -0.258984
     -5.38299     -3.10788      3.48903        -0.015460      0.011659      0.023434
    -10.76599     -3.10788      3.48903         0.001157     -0.012617      0.022463
     -8.07449     -1.55394     10.09382        -0.008398     -0.027038      0.028120
     -8.07449     -7.76969      3.48903        -0.030539     -0.020677      0.026968
     -2.69150      1.55394      3.48903         0.024254     -0.020034      0.024226
     -8.07449      1.55394      3.48903         0.004302      0.003672      0.022425
     -8.07450     -1.55394     -3.48903         0.046145     -0.168215     -0.091534
     -5.38300      0.00000      3.11575         0.005369      0.009779     -0.024859
    -10.76599      0.00000      3.11575         0.025516      0.000424     -0.052330
     -2.69150     -4.66181      3.11575        -0.131695      0.000824     -0.131161
     -8.07450     -4.66181      3.11575        -0.002150     -0.009655     -0.019753
    -13.45749     -4.66181      3.11575         0.002955     -0.013032     -0.023445
     -8.07450      4.66181      3.11575        -0.010080     -0.002501     -0.024467
     -2.69150     -1.55394      0.73269         0.010954      0.005515      0.032683
     -8.07449     -1.55394      0.73269         0.000703      0.001488      0.022341
     -5.38300      0.00000      7.33747         0.003753     -0.001241      0.019331
    -10.76599     -0.00000      7.33747         0.000615     -0.001625      0.029365
    -10.76599     -6.21575      0.73269        -0.004315     -0.005809      0.041085
     -8.07449     -4.66181      7.33747        -0.000783     -0.001754      0.026723
    -10.76599      3.10787      0.73269        -0.024385     -0.001990      0.046048
     -5.38300     -3.10787     -0.73269        -0.001393      0.009054     -0.030781
    -10.76599     -3.10787     -0.73269         0.003729      0.012116     -0.029023
     -8.07449     -1.55394      5.87210         0.000506     -0.000209     -0.027887
    -13.45749     -1.55394      5.87210         0.011891     -0.036881      0.002037
     -5.38300     -6.21575      5.87210        -0.002711     -0.002825     -0.023777
     -8.07449      1.55394     -0.73269        -0.001520     -0.003441     -0.026995
     -5.38300      3.10787      5.87210         0.002348      0.002655     -0.017205
 -----------------------------------------------------------------------------------
    total drift:                                0.000020     -0.000805      0.001358
```

## Frequencies at the wave vectors that the supercell holds, in THz

(0.286, −0.429, 0.286): 0.82 1.17 1.40 1.76 1.91 1.99 2.41 2.73 3.80 4.69 5.11 5.38 5.91 6.59 7.66 8.39 8.73 9.90 10.77 12.87 14.32 14.36 14.79 15.06 16.76 18.56 19.16 19.45 21.78 22.89
